# Thermal expansion and heat capacity: LiInAgAuI6, polymorph S79

The nominal charges in LiInAgAuI6 are Li +1, In +3, Ag +1, Au +1 and I -1.

Thermal expansion and heat capacity of polymorph S79, from harmonic phonons in the learned potential
| At 300 K | Value | Error bar | The bar covers |
| --- | --- | --- | --- |
| Volume expansion, first order (10⁻⁶/K) | 112.1 | ±22.9 | supercell, mesh and strain; the two theories |
| Grüneisen parameter, αBV/Cv | 1.20 | ±0.24 | supercell, mesh and strain; the two theories |
| Cp (J/(K mol of atoms)) | 25.21 | ±0.42 | supercell, mesh and strain; the expansion's bar |
| Vibrational entropy (J/(K mol of atoms)) | 52.33 | ±0.01 | supercell, mesh and strain |
| Static bulk modulus (GPa) | 11.9 | ±0.1 | supercell, mesh and strain |
| Cp (J/(g K)) | 0.212 | ±0.004 | supercell, mesh and strain; the expansion's bar |
| Debye temperature of the hot limit, from the mean square frequency (K) | 242 | not calculated | nothing |

Linear expansion of S79 at 300 K, to first order (10⁻⁶/K)
| Run | Along a | Along b | Along c | Least principal value | Middle | Greatest |
| --- | --- | --- | --- | --- | --- | --- |
| Main | 23.9 | 51.2 | 33.6 | 23.1 | 25.1 | 64.0 |
| Repeated with other settings | 15.8 | 57.0 | 35.8 | 15.8 | 27.6 | 70.5 |

Against temperature
| T (K) | Volume expansion, first order (10⁻⁶/K) | Volume expansion, quasi-harmonic over volume (10⁻⁶/K) | Cp, first order (J/(g K)) | Bulk modulus, quasi-harmonic over volume (GPa) |
| --- | --- | --- | --- | --- |
| 100 | 101.2 | 107.3 | 0.173 | 10.9 |
| 200 | 109.7 | 124.1 | 0.202 | 10.0 |
| 300 | 112.1 | none | 0.212 | none |
| 400 | 113.0 | none | 0.218 | none |

Sources of the error bar on the first-order volume expansion of S79, added in quadrature
| Source | Arithmetic | Change (10⁻⁶/K) |
| --- | --- | --- |
| supercell, mesh and strain | 113.89 − 112.11 | 1.78 |
| the two theories | (130.26 − 111.23) × 300/250 | 22.84 |

Limits and warnings
No bar covers anharmonicity beyond the quasi-harmonic level or the functional's error.
In S79 46% of the rms force at 300 K isn't harmonic, so its values at that temperature and above are rough.
No separate long-range electric term is added to the phonons, so the splitting of longitudinal from transverse optical modes is missing at Γ and rough near it.
Values above room temperature assume that the phase survives.

Wall time and hardware
The relaxation and the phonons at rest, under strain and at each volume, with their tests, in the learned potential, for S79 (40 atoms in the cell): 13 s on one H100 and 20 CPU cores, both shared with up to five other calculations.
